# A search under pressure: Ti2Sn3S7O28

DFT here is VASP in r²SCAN+rVV10.

P1 at 10 GPa, as DFT relaxed it:
P1; a 6.568, b 8.866, c 9.031, α 107.4, β 103.7, γ 111.1
Ti 0.286 0.360 0.391
Ti 0.765 0.658 0.616
Sn 0.266 0.756 0.520
Sn 0.304 0.307 0.997
Sn 0.757 0.249 0.482
S 0.335 0.150 0.622
S 0.872 0.395 0.191
S 0.763 0.014 0.864
S 0.677 0.648 0.937
S 0.260 0.004 0.153
S 0.674 0.855 0.371
S 0.170 0.575 0.860
O 0.195 0.963 0.495
O 0.240 0.055 0.010
O 0.416 0.601 0.540
O 0.214 0.515 0.997
O 0.299 0.150 0.777
O 0.991 0.595 0.291
O 0.278 0.397 0.213
O 0.830 0.876 0.785
O 0.057 0.695 0.639
O 0.180 0.103 0.270
O 0.429 0.807 0.361
O 0.427 0.653 0.844
O 0.760 0.751 0.444
O 0.932 0.180 0.866
O 0.616 0.411 0.468
O 0.598 0.494 0.984
O 0.823 0.047 0.501
O 0.524 0.960 0.745
O 0.725 0.566 0.784
O 0.516 0.066 0.249
O 0.691 0.831 0.214
O 0.037 0.399 0.701
O 0.586 0.208 0.648
O 0.619 0.333 0.162
O 0.960 0.336 0.351
O 0.765 0.033 0.026
O 0.260 0.269 0.574
O 0.133 0.817 0.100
Ti has 6 O at 1.72–2.06 Å; Sn has 6 or 7 O at 1.95–2.17 Å; S has 3 or 4 O at 1.41–1.73 Å; Ti–Ti contacts of 2.97 Å.

VASP's OSZICAR for P1 at 10 GPa, and the stress from its OUTCAR, to which the script adds a correction for the finite basis (the Pulay stress):
       N       E                     dE             d eps       ncg     rms          rms(c)
DAV:   1    -0.384945892640E+03   -0.38495E+03   -0.75447E+00 13516   0.302E+01    0.452E+00
DAV:   2    -0.384775633429E+03    0.17026E+00   -0.11452E+00 13308   0.126E+01    0.265E+00
DAV:   3    -0.384751736196E+03    0.23897E-01   -0.21544E-01 13764   0.573E+00    0.206E+00
DAV:   4    -0.384753551416E+03   -0.18152E-02   -0.78244E-02 13908   0.360E+00    0.518E-01
DAV:   5    -0.384753429648E+03    0.12177E-03   -0.19809E-02 13908   0.148E+00    0.421E-01
DAV:   6    -0.384753844640E+03   -0.41499E-03   -0.34734E-03 13908   0.730E-01    0.161E-01
DAV:   7    -0.384753900204E+03   -0.55564E-04   -0.95785E-04 13884   0.326E-01    0.135E-01
DAV:   8    -0.384753922888E+03   -0.22684E-04   -0.21753E-04 12380   0.193E-01    0.402E-02
DAV:   9    -0.384753901341E+03    0.21547E-04   -0.42941E-05  7372   0.114E-01    0.115E-02
DAV:  10    -0.384753896212E+03    0.51285E-05   -0.18525E-05  6156   0.744E-02
   1 F= -.38475390E+03 E0= -.38475390E+03  d E =-.107461E-50
  in kB      95.71125    95.64592    95.74801     0.03598    -0.02244    -0.02532
  external pressure =       95.70 kB  Pullay stress =        0.00 kB

S3 at 10 GPa, as DFT relaxed it:
P1; a 4.597, b 8.736, c 11.697, α 103.5, β 94.9, γ 95.2
Ti 0.512 0.463 0.739
Ti 0.349 0.540 0.144
Sn 0.128 0.173 0.487
Sn 0.647 0.972 0.901
Sn 0.106 0.656 0.418
S 0.617 0.853 0.346
S 0.284 0.264 0.928
S 0.060 0.697 0.697
S 0.717 0.122 0.666
S 0.865 0.660 0.008
S 0.597 0.402 0.355
S 0.150 0.050 0.180
O 0.584 0.231 0.952
O 0.210 0.722 0.592
O 0.702 0.995 0.314
O 0.320 0.857 0.389
O 0.965 0.842 0.757
O 0.089 0.119 0.882
O 0.707 0.537 0.055
O 0.475 0.254 0.373
O 0.563 0.115 0.549
O 0.549 0.019 0.723
O 0.916 0.429 0.404
O 0.798 0.817 0.062
O 0.296 0.654 0.775
O 0.809 0.822 0.448
O 0.276 0.374 0.849
O 0.818 0.568 0.653
O 0.175 0.349 0.039
O 0.619 0.715 0.248
O 0.565 0.401 0.230
O 0.015 0.085 0.649
O 0.190 0.656 0.035
O 0.484 0.543 0.428
O 0.796 0.617 0.880
O 0.740 0.290 0.738
O 0.296 0.388 0.611
O 0.096 0.576 0.245
O 0.939 0.158 0.167
O 0.351 0.025 0.091
Ti has 6 O at 1.68–2.12 Å; Sn has 4 to 6 O at 1.97–2.65 Å; S has 2 or 4 O at 1.41–1.51 Å.

VASP's OSZICAR for S3 at 10 GPa, and the stress from its OUTCAR, to which the script adds a correction for the finite basis (the Pulay stress):
       N       E                     dE             d eps       ncg     rms          rms(c)
DAV:   1    -0.385599656101E+03   -0.38560E+03   -0.71312E+00 11640   0.347E+01    0.349E+00
DAV:   2    -0.385566033118E+03    0.33623E-01   -0.10170E+00 11736   0.108E+01    0.257E+00
DAV:   3    -0.385553994432E+03    0.12039E-01   -0.18716E-01 11776   0.503E+00    0.199E+00
DAV:   4    -0.385560779007E+03   -0.67846E-02   -0.78319E-02 11776   0.295E+00    0.665E-01
DAV:   5    -0.385561384051E+03   -0.60504E-03   -0.18404E-02 11728   0.141E+00    0.304E-01
DAV:   6    -0.385561593415E+03   -0.20936E-03   -0.42518E-03 11776   0.762E-01    0.130E-01
DAV:   7    -0.385561567306E+03    0.26108E-04   -0.11623E-03 11752   0.337E-01    0.935E-02
DAV:   8    -0.385561520488E+03    0.46818E-04   -0.37726E-04 10504   0.213E-01    0.206E-02
DAV:   9    -0.385561507848E+03    0.12640E-04   -0.99719E-05  7688   0.126E-01    0.538E-03
DAV:  10    -0.385561510421E+03   -0.25725E-05   -0.31771E-05  6024   0.734E-02
   1 F= -.38556151E+03 E0= -.38556151E+03  d E =-.457368E-13
  in kB      95.42817    95.47081    95.28509     0.01292     0.06327     0.06879
  external pressure =       95.39 kB  Pullay stress =        0.00 kB

S5 at 10 GPa, as DFT relaxed it:
P1; a 4.556, b 8.800, c 11.737, α 103.5, β 92.7, γ 96.7
Ti 0.521 0.446 0.735
Ti 0.101 0.673 0.413
Sn 0.374 0.538 0.144
Sn 0.175 0.166 0.475
Sn 0.620 0.957 0.891
S 0.638 0.870 0.340
S 0.286 0.255 0.928
S 0.075 0.683 0.693
S 0.737 0.110 0.659
S 0.893 0.646 0.998
S 0.531 0.433 0.377
S 0.102 0.048 0.177
O 0.587 0.221 0.948
O 0.194 0.719 0.585
O 0.599 0.018 0.318
O 0.437 0.823 0.425
O 0.978 0.821 0.765
O 0.086 0.110 0.881
O 0.752 0.529 0.061
O 0.643 0.309 0.418
O 0.590 0.107 0.544
O 0.568 0.999 0.713
O 0.707 0.588 0.432
O 0.809 0.801 0.037
O 0.326 0.642 0.761
O 0.934 0.870 0.399
O 0.283 0.369 0.853
O 0.837 0.549 0.653
O 0.176 0.334 0.043
O 0.613 0.748 0.230
O 0.540 0.401 0.247
O 0.037 0.074 0.637
O 0.219 0.653 0.025
O 0.227 0.454 0.411
O 0.822 0.579 0.874
O 0.752 0.273 0.735
O 0.293 0.364 0.616
O 0.091 0.603 0.261
O 0.894 0.152 0.158
O 0.329 0.024 0.096
Ti has 6 O at 1.67–2.10 Å; Sn has 3 to 6 O at 1.96–2.61 Å; S has 2 or 4 O at 1.42–1.50 Å.

VASP's OSZICAR for S5 at 10 GPa, and the stress from its OUTCAR, to which the script adds a correction for the finite basis (the Pulay stress):
       N       E                     dE             d eps       ncg     rms          rms(c)
DAV:   1    -0.385537142855E+03   -0.38554E+03   -0.71953E+00 11624   0.341E+01    0.331E+00
DAV:   2    -0.385526766492E+03    0.10376E-01   -0.97020E-01 11760   0.954E+00    0.246E+00
DAV:   3    -0.385526267295E+03    0.49920E-03   -0.16436E-01 11760   0.451E+00    0.188E+00
DAV:   4    -0.385532472169E+03   -0.62049E-02   -0.68626E-02 11776   0.300E+00    0.632E-01
DAV:   5    -0.385532655257E+03   -0.18309E-03   -0.16910E-02 11720   0.139E+00    0.263E-01
DAV:   6    -0.385532829571E+03   -0.17431E-03   -0.36195E-03 11776   0.652E-01    0.133E-01
DAV:   7    -0.385532796327E+03    0.33244E-04   -0.98968E-04 11776   0.338E-01    0.868E-02
DAV:   8    -0.385532765846E+03    0.30481E-04   -0.31637E-04  9448   0.213E-01    0.137E-02
DAV:   9    -0.385532762502E+03    0.33433E-05   -0.96470E-05  8200   0.121E-01
   1 F= -.38553276E+03 E0= -.38553276E+03  d E =-.164055E-16
  in kB      96.60386    96.46083    96.48219     0.07166     0.04995    -0.00652
  external pressure =       96.52 kB  Pullay stress =        0.00 kB

SnO2 at 10 GPa, as DFT relaxed it:
P42/mnm; a 4.666, b 4.666, c 3.175, α 90.0, β 90.0, γ 90.0
Sn 2a 0.500 0.500 0.500
O 4f 0.195 0.805 0.500
Sn has 6 O at 2.01–2.04 Å.

VASP's OSZICAR for SnO2 at 10 GPa, and the stress from its OUTCAR, to which the script adds a correction for the finite basis (the Pulay stress):
       N       E                     dE             d eps       ncg     rms          rms(c)
DAV:   1    -0.832481032718E+02   -0.83248E+02   -0.17914E+00  4016   0.263E+01    0.236E+00
DAV:   2    -0.832477325564E+02    0.37072E-03   -0.88422E-02  3616   0.934E+00    0.184E+00
DAV:   3    -0.832495519129E+02   -0.18194E-02   -0.10871E-02  3760   0.147E+00    0.573E-01
DAV:   4    -0.832497856035E+02   -0.23369E-03   -0.58817E-04  3904   0.811E-01    0.549E-02
DAV:   5    -0.832498138009E+02   -0.28197E-04   -0.10156E-04  3904   0.244E-01    0.233E-02
DAV:   6    -0.832498098172E+02    0.39836E-05   -0.42916E-06  3088   0.634E-02    0.681E-03
DAV:   7    -0.832498107457E+02   -0.92845E-06   -0.26087E-06  2528   0.263E-02
   1 F= -.83249811E+02 E0= -.83249811E+02  d E =-.358958E-20
  in kB      96.43738    96.43738    96.41884    -0.00000     0.00000     0.00000
  external pressure =       96.43 kB  Pullay stress =        0.00 kB

SnS2O8 at 10 GPa, as DFT relaxed it:
P21/c; a 4.660, b 5.532, c 9.390, α 90.0, β 111.6, γ 90.0
Sn 2c 0.000 0.000 0.500
S 4e 0.637 0.773 0.177
O 4e 0.742 0.753 0.348
O 4e 0.737 0.959 0.627
O 4e 0.294 0.739 0.622
O 4e 0.250 0.019 0.872
Sn has 6 O at 2.02–2.03 Å; S has 4 O at 1.41–1.50 Å.

VASP's OSZICAR for SnS2O8 at 10 GPa, and the stress from its OUTCAR, to which the script adds a correction for the finite basis (the Pulay stress):
       N       E                     dE             d eps       ncg     rms          rms(c)
DAV:   1    -0.204141534415E+03   -0.20414E+03   -0.38940E+00  9344   0.322E+01    0.350E+00
DAV:   2    -0.204130485535E+03    0.11049E-01   -0.33018E-01  9288   0.693E+00    0.210E+00
DAV:   3    -0.204128682581E+03    0.18030E-02   -0.63674E-02  9736   0.500E+00    0.944E-01
DAV:   4    -0.204129380836E+03   -0.69825E-03   -0.14659E-02  9176   0.942E-01    0.382E-01
DAV:   5    -0.204129633827E+03   -0.25299E-03   -0.94644E-04  9760   0.353E-01    0.155E-01
DAV:   6    -0.204129533172E+03    0.10065E-03   -0.17385E-04  7704   0.468E-01    0.704E-02
DAV:   7    -0.204129541797E+03   -0.86252E-05   -0.14516E-04  7584   0.126E-01    0.249E-02
DAV:   8    -0.204129535013E+03    0.67838E-05   -0.52137E-06  4432   0.801E-02    0.159E-02
DAV:   9    -0.204129532906E+03    0.21074E-05   -0.38850E-06  4208   0.484E-02
   1 F= -.20412953E+03 E0= -.20412953E+03  d E =-.327861E-34
  in kB      96.23829    95.61140    96.86145     0.00000     0.00000     0.58911
  external pressure =       96.24 kB  Pullay stress =        0.00 kB

TiSO5 at 10 GPa, as DFT relaxed it:
P4/n (origin choice 1); a 6.074, b 6.074, c 3.769, α 90.0, β 90.0, γ 90.0
Ti 2c 0.000 0.500 0.223
S 2b 0.500 0.500 0.500
O 8g 0.429 0.316 0.724
O 2c 0.000 0.500 0.777
Ti has 6 O at 1.68–2.09 Å; S has 4 O at 1.46 Å.

VASP's OSZICAR for TiSO5 at 10 GPa, and the stress from its OUTCAR, to which the script adds a correction for the finite basis (the Pulay stress):
       N       E                     dE             d eps       ncg     rms          rms(c)
DAV:   1    -0.134049104240E+03   -0.13405E+03   -0.21742E+00  5256   0.166E+01    0.163E+00
DAV:   2    -0.134037505795E+03    0.11598E-01   -0.26925E-01  6040   0.827E+00    0.152E+00
DAV:   3    -0.134026662619E+03    0.10843E-01   -0.26165E-02  6120   0.283E+00    0.103E+00
DAV:   4    -0.134027056597E+03   -0.39398E-03   -0.95737E-03  5960   0.609E-01    0.305E-01
DAV:   5    -0.134027047500E+03    0.90973E-05   -0.13968E-03  6128   0.455E-01    0.145E-01
DAV:   6    -0.134027056964E+03   -0.94640E-05   -0.15648E-04  5640   0.115E-01    0.239E-02
DAV:   7    -0.134027059597E+03   -0.26334E-05   -0.62999E-05  5608   0.663E-02    0.182E-02
DAV:   8    -0.134027056147E+03    0.34506E-05   -0.21921E-06  2528   0.287E-02
   1 F= -.13402706E+03 E0= -.13402706E+03  d E =-.987899E-37
  in kB      92.97419    92.97419    92.83391     0.00000     0.00000     0.00000
  external pressure =       92.93 kB  Pullay stress =        0.00 kB
